# Local structure and the atoms' vibrations: Ba5Eu2Se4O16, polymorph S11

The nominal charges in Ba5Eu2Se4O16 are Ba +2, Eu +3, Se +4 and O -2.

Local structure and the atoms' vibrations of polymorph S11: near contacts, from the learned potential's harmonic phonons
| Pair | Contacts in the primitive cell | Mean length (Å) | Static variance (Å²) | Thermal σ² at 20 K (Å²) | At 300 K | Range of lengths (Å) | Range of σ² at 300 K |
| --- | --- | --- | --- | --- | --- | --- | --- |
| Se–O | 24 | 1.697 | 0.0002 | 0.0017 | 0.0018 | 1.676 to 1.719 | 0.0017 to 0.0019 |
| Ba–O | 106 | 3.004 | 0.0731 | 0.0067 | 0.0248 | 2.664 to 3.593 | 0.0104 to 0.0570 |
| Eu–O | 24 | 2.312 | 0.0022 | 0.0030 | 0.0052 | 2.257 to 2.403 | 0.0046 to 0.0067 |

The atoms' vibrations in S11, where β is the reduced partition function ratio for a nominal isotope one unit heavier than the element's mean mass
| Element | Kinetic energy at 300 K (meV) | Mean force constant (N/m) | 1000 ln β per mass unit at 300 K | At 600 K |
| --- | --- | --- | --- | --- |
| O | 51.93 | 193 | 29.93 | 8.29 |
| Se | 47.05 | 600 | 4.00 | 1.11 |
| Ba | 39.62 | 93 | 0.23 | 0.06 |
| Eu | 40.70 | 237 | 0.49 | 0.12 |

Limits and warnings
The motion is harmonic, so the peaks are symmetric. These values have no error bar of their own.
With the force constants interpolated between the supercell's own wave vectors, S11 has imaginary modes down to 0.13i THz, which are left out of any sum that meets them. At q = (0, 1/8, 0) in the conventional cell's reciprocal axes, interpolation gives 0.13i THz, and a supercell that holds that wave vector gives 0.25 THz. So that mode is an artefact of the interpolation.
The potential has no spins, so magnetic order, its heat capacity and its coupling to the lattice are left out.
In S11 45% of the rms force at 600 K isn't harmonic, so its values at that temperature and above are rough.
No separate long-range electric term is added to the phonons, so the splitting of longitudinal from transverse optical modes is missing at Γ and rough near it.
The Ba–O shell has no clear end, as the next distance after 3.593 Å is 3.737 Å.
Neutrons are strongly absorbed by natural Eu, and that absorption is left out.

Wall time and hardware
The phonons, the pair distributions and the neutron spectra together, in the learned potential, for S11 (54 atoms in the cell): 84 s on one H100 and 20 CPU cores, both shared with up to five other calculations.
